# More states and competing phases in DFT: K12Mg4Zn3Sn5F36

DFT here is VASP in r²SCAN+rVV10.

S155, as DFT relaxed it:
P1; a 9.092, b 9.106, c 11.372, α 76.9, β 75.5, γ 77.3
K 0.830 0.327 0.219
K 0.900 0.898 0.406
K 0.127 0.629 0.622
K 0.193 0.190 0.775
K 0.647 0.139 0.628
K 0.695 0.683 0.774
K 0.724 0.222 0.935
K 0.767 0.778 0.072
K 0.228 0.724 0.931
K 0.274 0.274 0.072
K 0.331 0.829 0.216
K 0.387 0.445 0.403
Mg 0.890 0.366 0.636
Mg 0.932 0.927 0.780
Mg 0.982 0.481 0.921
Mg 0.436 0.433 0.775
Zn 0.027 0.032 0.074
Zn 0.482 0.981 0.921
Zn 0.527 0.524 0.077
Sn 0.561 0.066 0.274
Sn 0.108 0.153 0.445
Sn 0.385 0.890 0.597
Sn 0.663 0.603 0.458
Sn 0.045 0.582 0.261
F 0.797 0.064 0.156
F 0.661 0.150 0.387
F 0.548 0.294 0.163
F 0.739 0.772 0.313
F 0.869 0.288 0.490
F 0.007 0.258 0.994
F 0.115 0.320 0.549
F 0.666 0.405 0.709
F 0.867 0.576 0.542
F 0.914 0.152 0.720
F 0.947 0.432 0.769
F 0.340 0.199 0.375
F 0.412 0.664 0.709
F 0.890 0.887 0.633
F 0.452 0.934 0.763
F 0.395 0.385 0.631
F 0.157 0.879 0.720
F 0.635 0.793 0.548
F 0.709 0.954 0.854
F 0.253 0.005 0.986
F 0.459 0.211 0.849
F 0.497 0.750 0.996
F 0.516 0.027 0.073
F 0.971 0.971 0.933
F 0.208 0.460 0.850
F 0.756 0.494 0.994
F 0.948 0.702 0.854
F 0.080 0.061 0.224
F 0.021 0.527 0.071
F 0.472 0.473 0.932
F 0.284 0.545 0.166
F 0.399 0.734 0.468
F 0.062 0.802 0.144
F 0.102 0.316 0.287
F 0.150 0.668 0.378
F 0.575 0.578 0.218
K has 7 to 12 F at 2.46–3.14 Å; Mg has 6 F at 1.92–2.05 Å; Zn has 6 F at 1.96–2.17 Å; Sn has 4 or 5 F at 2.07–2.42 Å.

The relaxation of S155 on the coarser k-mesh, printed by the script:
step   energy/eV  volume/Å³  force/(eV/Å)  pressure/GPa  cycles
   1  -543.80596    881.339        0.4585         0.136      14
   2  -543.79165    863.826        0.4483         1.091      15
   3  -543.85221    874.284        0.0575         0.056      12
   4  -543.85469    874.561        0.0349        -0.021      15

VASP's OSZICAR for S155, on the final 3×3×2 k-mesh:
       N       E                     dE             d eps       ncg     rms          rms(c)
DAV:   1    -0.544071670669E+03   -0.54407E+03   -0.10218E+01 11655   0.222E+01    0.364E+00
DAV:   2    -0.543856463582E+03    0.21521E+00   -0.15306E+00 12600   0.119E+01    0.172E+00
DAV:   3    -0.543856038911E+03    0.42467E-03   -0.25491E-01 12600   0.366E+00    0.125E+00
DAV:   4    -0.543861536732E+03   -0.54978E-02   -0.49741E-02 12600   0.218E+00    0.524E-01
DAV:   5    -0.543857505494E+03    0.40312E-02   -0.14813E-02 12600   0.153E+00    0.204E-01
DAV:   6    -0.543858147589E+03   -0.64210E-03   -0.71834E-03 12600   0.463E-01    0.157E-01
DAV:   7    -0.543857947128E+03    0.20046E-03   -0.52611E-04 10155   0.198E-01    0.113E-01
DAV:   8    -0.543857146020E+03    0.80111E-03   -0.92185E-04 11625   0.306E-01    0.474E-02
DAV:   9    -0.543857093098E+03    0.52922E-04   -0.37743E-04 11220   0.133E-01    0.389E-02
DAV:  10    -0.543857084925E+03    0.81728E-05   -0.12464E-05  5400   0.761E-02
   1 F= -.54385708E+03 E0= -.54385708E+03  d E =-.599546E-23

S160, as DFT relaxed it:
P1; a 7.055, b 11.206, c 12.086, α 71.1, β 80.1, γ 72.2
K 0.779 0.113 0.261
K 0.210 0.037 0.991
K 0.315 0.193 0.510
K 0.159 0.721 0.250
K 0.607 0.655 0.991
K 0.037 0.572 0.761
K 0.693 0.800 0.522
K 0.632 0.957 0.730
K 0.967 0.414 0.257
K 0.427 0.344 0.004
K 0.874 0.276 0.753
K 0.506 0.489 0.506
Mg 0.367 0.270 0.754
Mg 0.467 0.418 0.254
Mg 0.120 0.647 0.007
Mg 0.544 0.572 0.754
Zn 0.808 0.183 0.513
Zn 0.921 0.345 0.006
Zn 0.002 0.494 0.504
Sn 0.160 0.892 0.764
Sn 0.741 0.997 0.994
Sn 0.177 0.832 0.496
Sn 0.296 0.076 0.271
Sn 0.646 0.756 0.239
F 0.583 0.153 0.862
F 0.180 0.388 0.635
F 0.641 0.311 0.380
F 0.295 0.520 0.128
F 0.698 0.380 0.134
F 0.158 0.303 0.885
F 0.574 0.237 0.626
F 0.235 0.456 0.379
F 0.222 0.783 0.022
F 0.272 0.123 0.755
F 0.707 0.043 0.500
F 0.385 0.264 0.258
F 0.946 0.778 0.887
F 0.321 0.935 0.579
F 0.141 0.974 0.214
F 0.116 0.227 0.142
F 0.496 0.084 0.094
F 0.944 0.067 0.672
F 0.002 0.825 0.666
F 0.036 0.156 0.384
F 0.011 0.501 0.002
F 0.631 0.720 0.752
F 0.083 0.652 0.506
F 0.798 0.860 0.297
F 0.734 0.458 0.877
F 0.355 0.680 0.629
F 0.827 0.603 0.369
F 0.560 0.907 0.955
F 0.909 0.668 0.136
F 0.324 0.607 0.878
F 0.766 0.535 0.626
F 0.460 0.739 0.407
F 0.834 0.192 0.007
F 0.462 0.418 0.756
F 0.920 0.332 0.514
F 0.548 0.572 0.254
K has 7 to 12 F at 2.50–3.13 Å; Mg has 6 F at 1.92–2.07 Å; Zn has 6 F at 1.96–2.14 Å; Sn has 3 to 5 F at 2.05–2.34 Å.

The relaxation of S160 on the coarser k-mesh, printed by the script:
step   energy/eV  volume/Å³  force/(eV/Å)  pressure/GPa  cycles
   1  -543.89747     864.73        0.4619         0.148      13
   2  -543.87918    847.547        0.4731         1.134      14
   3   -543.9426    859.013        0.0533        -0.069      12
   4  -543.94347    857.974        0.0242         0.027      15

VASP's OSZICAR for S160, on the final 4×3×2 k-mesh:
       N       E                     dE             d eps       ncg     rms          rms(c)
DAV:   1    -0.544078332399E+03   -0.54408E+03   -0.98341E+00 16605   0.230E+01    0.330E+00
DAV:   2    -0.543930084623E+03    0.14825E+00   -0.11398E+00 16710   0.121E+01    0.168E+00
DAV:   3    -0.543942114574E+03   -0.12030E-01   -0.30971E-01 17640   0.367E+00    0.126E+00
DAV:   4    -0.543947459691E+03   -0.53451E-02   -0.38246E-02 17640   0.180E+00    0.646E-01
DAV:   5    -0.543945599358E+03    0.18603E-02   -0.15328E-02 17640   0.112E+00    0.230E-01
DAV:   6    -0.543945925240E+03   -0.32588E-03   -0.60374E-03 17640   0.486E-01    0.127E-01
DAV:   7    -0.543945873646E+03    0.51593E-04   -0.57126E-04 15615   0.184E-01    0.926E-02
DAV:   8    -0.543945376743E+03    0.49690E-03   -0.26041E-04 11895   0.202E-01    0.317E-02
DAV:   9    -0.543945173212E+03    0.20353E-03   -0.28776E-04 13155   0.125E-01    0.163E-02
DAV:  10    -0.543945159371E+03    0.13841E-04   -0.41007E-05  8640   0.605E-02
   1 F= -.54394516E+03 E0= -.54394516E+03  d E =-.872516E-19

S170, as DFT relaxed it:
P1; a 7.058, b 11.198, c 12.088, α 71.1, β 80.2, γ 72.2
K 0.788 0.114 0.261
K 0.220 0.036 0.990
K 0.327 0.192 0.510
K 0.172 0.719 0.250
K 0.616 0.653 0.992
K 0.047 0.571 0.762
K 0.700 0.801 0.524
K 0.643 0.956 0.732
K 0.976 0.413 0.257
K 0.438 0.343 0.004
K 0.882 0.274 0.754
K 0.514 0.487 0.507
Mg 0.375 0.270 0.753
Mg 0.128 0.647 0.006
Mg 0.555 0.571 0.753
Mg 0.009 0.493 0.507
Zn 0.822 0.182 0.515
Zn 0.474 0.418 0.256
Zn 0.934 0.344 0.006
Sn 0.173 0.891 0.763
Sn 0.750 0.996 0.996
Sn 0.183 0.828 0.496
Sn 0.304 0.072 0.271
Sn 0.660 0.756 0.242
F 0.591 0.151 0.863
F 0.186 0.388 0.634
F 0.713 0.378 0.132
F 0.302 0.519 0.126
F 0.845 0.191 0.006
F 0.169 0.302 0.885
F 0.584 0.236 0.626
F 0.236 0.456 0.386
F 0.232 0.782 0.022
F 0.282 0.122 0.754
F 0.655 0.310 0.382
F 0.393 0.259 0.261
F 0.954 0.779 0.886
F 0.327 0.935 0.578
F 0.149 0.972 0.213
F 0.125 0.225 0.143
F 0.505 0.084 0.094
F 0.954 0.067 0.673
F 0.011 0.824 0.665
F 0.047 0.154 0.386
F 0.020 0.500 0.001
F 0.639 0.719 0.752
F 0.089 0.648 0.509
F 0.718 0.043 0.502
F 0.745 0.457 0.876
F 0.364 0.678 0.629
F 0.839 0.601 0.373
F 0.569 0.904 0.957
F 0.920 0.667 0.137
F 0.333 0.606 0.877
F 0.778 0.533 0.625
F 0.469 0.737 0.408
F 0.812 0.859 0.301
F 0.471 0.417 0.756
F 0.930 0.334 0.515
F 0.559 0.574 0.254
K has 7 to 12 F at 2.49–3.12 Å; Mg has 6 F at 1.92–2.06 Å; Zn has 6 F at 1.97–2.14 Å; Sn has 3 to 5 F at 2.06–2.35 Å.

The relaxation of S170 on the coarser k-mesh, printed by the script:
step   energy/eV  volume/Å³  force/(eV/Å)  pressure/GPa  cycles
   1  -543.88607    865.027         0.464         0.153      13
   2  -543.86923    847.839        0.4711         1.128      14
   3  -543.93139    859.142        0.0504        -0.072      12
   4  -543.93202    858.002        0.0151         0.022      13

VASP's OSZICAR for S170, on the final 4×3×2 k-mesh:
       N       E                     dE             d eps       ncg     rms          rms(c)
DAV:   1    -0.544024912113E+03   -0.54402E+03   -0.96808E+00 16455   0.230E+01    0.306E+00
DAV:   2    -0.543913964907E+03    0.11095E+00   -0.10714E+00 16155   0.127E+01    0.171E+00
DAV:   3    -0.543931156305E+03   -0.17191E-01   -0.33243E-01 17640   0.385E+00    0.126E+00
DAV:   4    -0.543936143692E+03   -0.49874E-02   -0.36246E-02 17640   0.173E+00    0.658E-01
DAV:   5    -0.543934499033E+03    0.16447E-02   -0.15406E-02 17640   0.114E+00    0.216E-01
DAV:   6    -0.543934898839E+03   -0.39981E-03   -0.61673E-03 17640   0.514E-01    0.123E-01
DAV:   7    -0.543934786711E+03    0.11213E-03   -0.59867E-04 15405   0.198E-01    0.849E-02
DAV:   8    -0.543934222001E+03    0.56471E-03   -0.30455E-04 12210   0.184E-01    0.264E-02
DAV:   9    -0.543934022550E+03    0.19945E-03   -0.33292E-04 14115   0.129E-01    0.216E-02
DAV:  10    -0.543934010073E+03    0.12478E-04   -0.31946E-05  7995   0.680E-02
   1 F= -.54393401E+03 E0= -.54393401E+03  d E =-.196545E-12

S177, as DFT relaxed it:
P1; a 9.043, b 9.118, c 11.342, α 76.2, β 76.4, γ 77.8
K 0.826 0.328 0.213
K 0.902 0.896 0.400
K 0.126 0.623 0.610
K 0.191 0.203 0.762
K 0.631 0.155 0.611
K 0.695 0.696 0.754
K 0.719 0.229 0.925
K 0.764 0.776 0.060
K 0.217 0.724 0.930
K 0.268 0.272 0.068
K 0.326 0.830 0.205
K 0.388 0.422 0.392
Mg 0.875 0.386 0.627
Mg 0.927 0.939 0.775
Mg 0.977 0.484 0.913
Mg 0.430 0.437 0.772
Zn 0.019 0.035 0.068
Zn 0.476 0.984 0.908
Zn 0.524 0.528 0.068
Sn 0.558 0.063 0.264
Sn 0.104 0.161 0.467
Sn 0.360 0.883 0.597
Sn 0.647 0.619 0.435
Sn 0.049 0.573 0.256
F 0.778 0.070 0.151
F 0.669 0.138 0.377
F 0.537 0.301 0.165
F 0.717 0.802 0.293
F 0.870 0.300 0.476
F 0.070 0.077 0.214
F 0.098 0.348 0.548
F 0.657 0.410 0.704
F 0.861 0.597 0.537
F 0.905 0.166 0.707
F 0.934 0.442 0.764
F 0.343 0.147 0.523
F 0.408 0.661 0.724
F 0.905 0.895 0.623
F 0.448 0.950 0.735
F 0.390 0.410 0.620
F 0.150 0.930 0.739
F 0.616 0.808 0.530
F 0.701 0.958 0.837
F 0.247 0.003 0.980
F 0.451 0.211 0.840
F 0.494 0.754 0.980
F 0.520 0.022 0.065
F 0.944 0.979 0.937
F 0.202 0.459 0.844
F 0.752 0.501 0.986
F 0.952 0.710 0.846
F 0.997 0.260 0.987
F 0.023 0.520 0.065
F 0.467 0.461 0.934
F 0.281 0.562 0.153
F 0.419 0.712 0.416
F 0.044 0.804 0.148
F 0.189 0.313 0.307
F 0.148 0.662 0.368
F 0.580 0.577 0.208
K has 7 to 12 F at 2.52–3.14 Å; Mg has 6 F at 1.92–2.06 Å; Zn has 6 F at 1.95–2.17 Å; Sn has 4 or 5 F at 2.09–2.50 Å.

The relaxation of S177 on the coarser k-mesh, printed by the script:
step   energy/eV  volume/Å³  force/(eV/Å)  pressure/GPa  cycles
   1  -543.80236    877.911        0.4452         0.123      14
   2  -543.79379    860.466        0.4533         1.061      15
   3  -543.85686    870.404        0.0786         0.018      14
   4  -543.85944    870.051        0.0417        -0.021      19
   5  -543.86161    870.694        0.0222        -0.091      18

VASP's OSZICAR for S177, on the final 3×3×2 k-mesh:
       N       E                     dE             d eps       ncg     rms          rms(c)
DAV:   1    -0.544046225719E+03   -0.54405E+03   -0.10123E+01 11685   0.221E+01    0.350E+00
DAV:   2    -0.543857003784E+03    0.18922E+00   -0.13796E+00 12570   0.116E+01    0.168E+00
DAV:   3    -0.543859228359E+03   -0.22246E-02   -0.24744E-01 12600   0.356E+00    0.124E+00
DAV:   4    -0.543865160397E+03   -0.59320E-02   -0.46721E-02 12600   0.211E+00    0.532E-01
DAV:   5    -0.543861882134E+03    0.32783E-02   -0.13945E-02 12600   0.138E+00    0.207E-01
DAV:   6    -0.543862378879E+03   -0.49674E-03   -0.66783E-03 12600   0.471E-01    0.144E-01
DAV:   7    -0.543862267362E+03    0.11152E-03   -0.53802E-04 10260   0.192E-01    0.109E-01
DAV:   8    -0.543861592021E+03    0.67534E-03   -0.70212E-04 11790   0.252E-01    0.422E-02
DAV:   9    -0.543861527842E+03    0.64179E-04   -0.29348E-04  9915   0.133E-01    0.301E-02
DAV:  10    -0.543861516829E+03    0.11013E-04   -0.21753E-05  5700   0.697E-02
   1 F= -.54386152E+03 E0= -.54386152E+03  d E =-.109880E-31

S189, as DFT relaxed it:
P1; a 9.000, b 9.182, c 11.325, α 77.0, β 77.5, γ 77.5
K 0.665 0.168 0.777
K 0.122 0.057 0.614
K 0.376 0.900 0.393
K 0.827 0.812 0.231
K 0.884 0.348 0.388
K 0.313 0.303 0.223
K 0.783 0.266 0.063
K 0.222 0.218 0.926
K 0.272 0.772 0.063
K 0.722 0.723 0.920
K 0.175 0.672 0.780
K 0.588 0.613 0.613
Mg 0.641 0.112 0.366
Mg 0.017 0.515 0.082
Mg 0.077 0.066 0.225
Mg 0.522 0.022 0.074
Zn 0.969 0.962 0.927
Zn 0.419 0.915 0.772
Zn 0.471 0.464 0.920
Sn 0.943 0.425 0.735
Sn 0.838 0.888 0.568
Sn 0.147 0.618 0.401
Sn 0.407 0.321 0.551
Sn 0.549 0.566 0.246
F 0.952 0.186 0.837
F 0.827 0.360 0.620
F 0.711 0.432 0.841
F 0.169 0.324 0.550
F 0.659 0.180 0.517
F 0.926 0.906 0.779
F 0.660 0.901 0.459
F 0.637 0.323 0.282
F 0.417 0.166 0.435
F 0.858 0.074 0.296
F 0.574 0.062 0.227
F 0.816 0.675 0.686
F 0.161 0.737 0.537
F 0.126 0.113 0.369
F 0.060 0.555 0.233
F 0.656 0.606 0.379
F 0.912 0.681 0.451
F 0.128 0.837 0.285
F 0.043 0.291 0.151
F 0.994 0.738 0.012
F 0.784 0.548 0.154
F 0.242 0.493 0.008
F 0.965 0.477 0.936
F 0.028 0.020 0.074
F 0.559 0.804 0.145
F 0.496 0.240 0.001
F 0.300 0.048 0.148
F 0.743 0.001 0.999
F 0.466 0.973 0.927
F 0.538 0.510 0.062
F 0.453 0.690 0.852
F 0.368 0.149 0.701
F 0.196 0.935 0.854
F 0.638 0.924 0.707
F 0.368 0.854 0.633
F 0.414 0.422 0.775
K has 6 to 12 F at 2.50–3.19 Å; Mg has 6 F at 1.93–2.06 Å; Zn has 6 F at 1.96–2.13 Å; Sn has 4 or 5 F at 2.05–2.48 Å.

The relaxation of S189 on the coarser k-mesh, printed by the script:
step   energy/eV  volume/Å³  force/(eV/Å)  pressure/GPa  cycles
   1  -543.75672    885.509        0.4849         0.192      11
   2  -543.74955    867.915        0.4786         1.068      14
   3  -543.81423    877.669        0.0569         -0.01      13
   4  -543.81726    876.507        0.0276          0.05      13

VASP's OSZICAR for S189, on the final 3×3×2 k-mesh:
       N       E                     dE             d eps       ncg     rms          rms(c)
DAV:   1    -0.543998974041E+03   -0.54400E+03   -0.10097E+01 11790   0.234E+01    0.349E+00
DAV:   2    -0.543809741541E+03    0.18923E+00   -0.14412E+00 12450   0.124E+01    0.176E+00
DAV:   3    -0.543813441744E+03   -0.37002E-02   -0.28840E-01 12600   0.392E+00    0.127E+00
DAV:   4    -0.543818890114E+03   -0.54484E-02   -0.52996E-02 12600   0.227E+00    0.568E-01
DAV:   5    -0.543815313922E+03    0.35762E-02   -0.14768E-02 12600   0.155E+00    0.213E-01
DAV:   6    -0.543815872590E+03   -0.55867E-03   -0.74372E-03 12600   0.521E-01    0.153E-01
DAV:   7    -0.543815674023E+03    0.19857E-03   -0.64092E-04 10350   0.218E-01    0.107E-01
DAV:   8    -0.543815041402E+03    0.63262E-03   -0.69562E-04 12015   0.251E-01    0.283E-02
DAV:   9    -0.543814951600E+03    0.89802E-04   -0.25790E-04  9480   0.138E-01    0.295E-02
DAV:  10    -0.543814914639E+03    0.36961E-04   -0.38896E-05  5790   0.978E-02    0.225E-02
DAV:  11    -0.543814927242E+03   -0.12604E-04   -0.63884E-05  6675   0.635E-02
   1 F= -.54381493E+03 E0= -.54381493E+03  d E =-.386572E-12
